# Phonons of S2 in DFT: SrLi2ThO4

Calculated with VASP (r²SCAN+rVV10) and phonopy.

## The displacements

| Run | Atom | Displacement (Å) | Energy above the undisplaced cell (meV) | Restoring force over displacement (eV/Å²) | Electronic steps |
| --- | --- | --- | --- | --- | --- |
| 1 | Li 1 | −0.0123 0.0158 −0.0000 | 1.45 | 4.981 | 12 |
| 2 | Li 1 | 0.0000 0.0001 −0.0200 | 1.16 | 4.151 | 12 |
| 3 | Li 1 | −0.0165 −0.0114 0.0000 | 1.77 | 6.780 | 12 |
| 4 | Li 4 | −0.0123 0.0158 −0.0000 | 1.49 | 4.224 | 12 |
| 5 | Li 4 | 0.0000 0.0001 −0.0200 | 1.51 | 3.999 | 12 |
| 6 | Li 4 | −0.0165 −0.0114 0.0000 | 1.80 | 6.306 | 12 |
| 7 | Li 13 | −0.0123 0.0158 −0.0000 | 1.38 | 4.852 | 12 |
| 8 | Li 13 | 0.0000 0.0001 −0.0200 | 1.39 | 4.753 | 12 |
| 9 | Li 13 | −0.0165 −0.0114 0.0000 | 1.56 | 5.819 | 12 |
| 10 | Li 16 | −0.0123 0.0158 −0.0000 | 1.08 | 4.192 | 12 |
| 11 | Li 16 | 0.0000 0.0001 −0.0200 | 1.96 | 5.531 | 12 |
| 12 | Li 16 | −0.0165 −0.0114 0.0000 | 1.48 | 5.542 | 12 |
| 13 | O 25 | −0.0123 0.0158 −0.0000 | 1.45 | 5.448 | 12 |
| 14 | O 25 | 0.0000 0.0001 −0.0200 | 1.43 | 6.323 | 12 |
| 15 | O 25 | −0.0165 −0.0114 0.0000 | 2.43 | 10.208 | 12 |
| 16 | O 28 | −0.0123 0.0158 −0.0000 | 2.27 | 9.469 | 12 |
| 17 | O 28 | 0.0000 0.0001 −0.0200 | 1.49 | 6.681 | 12 |
| 18 | O 28 | −0.0165 −0.0114 0.0000 | 2.17 | 8.197 | 12 |
| 19 | O 37 | −0.0123 0.0158 −0.0000 | 3.07 | 13.477 | 12 |
| 20 | O 37 | 0.0000 0.0001 −0.0200 | 2.01 | 8.685 | 12 |
| 21 | O 37 | −0.0165 −0.0114 0.0000 | 1.78 | 7.005 | 12 |
| 22 | O 43 | −0.0123 0.0158 −0.0000 | 2.01 | 7.844 | 12 |
| 23 | O 43 | 0.0000 0.0001 −0.0200 | 2.38 | 9.217 | 12 |
| 24 | O 43 | −0.0165 −0.0114 0.0000 | 3.06 | 13.250 | 12 |
| 25 | O 49 | −0.0123 0.0158 −0.0000 | 2.19 | 8.461 | 12 |
| 26 | O 49 | 0.0000 0.0001 −0.0200 | 1.66 | 7.442 | 12 |
| 27 | O 49 | −0.0165 −0.0114 0.0000 | 1.95 | 7.469 | 12 |
| 28 | O 52 | −0.0123 0.0158 −0.0000 | 1.59 | 6.204 | 12 |
| 29 | O 52 | 0.0000 0.0001 −0.0200 | 1.64 | 7.247 | 12 |
| 30 | O 52 | −0.0165 −0.0114 0.0000 | 2.11 | 9.016 | 12 |
| 31 | O 61 | −0.0123 0.0158 −0.0000 | 1.75 | 6.581 | 12 |
| 32 | O 61 | 0.0000 0.0001 −0.0200 | 2.47 | 10.645 | 12 |
| 33 | O 61 | −0.0165 −0.0114 0.0000 | 2.30 | 9.837 | 12 |
| 34 | O 67 | −0.0123 0.0158 −0.0000 | 2.23 | 9.335 | 12 |
| 35 | O 67 | 0.0000 0.0001 −0.0200 | 2.57 | 10.553 | 12 |
| 36 | O 67 | −0.0165 −0.0114 0.0000 | 1.64 | 6.370 | 12 |
| 37 | Sr 73 | −0.0123 0.0158 −0.0000 | 2.32 | 9.611 | 12 |
| 38 | Sr 73 | 0.0000 0.0001 −0.0200 | 1.91 | 7.996 | 12 |
| 39 | Sr 73 | −0.0165 −0.0114 0.0000 | 1.88 | 7.475 | 12 |
| 40 | Sr 79 | −0.0123 0.0158 −0.0000 | 2.11 | 8.533 | 12 |
| 41 | Sr 79 | 0.0000 0.0001 −0.0200 | 2.19 | 8.400 | 12 |
| 42 | Sr 79 | −0.0165 −0.0114 0.0000 | 2.19 | 9.335 | 12 |
| 43 | Th 85 | −0.0123 0.0158 −0.0000 | 4.20 | 20.349 | 12 |
| 44 | Th 85 | 0.0000 0.0001 −0.0200 | 4.24 | 20.269 | 12 |
| 45 | Th 85 | −0.0165 −0.0114 0.0000 | 4.65 | 21.404 | 12 |
| 46 | Th 91 | −0.0123 0.0158 −0.0000 | 4.68 | 22.339 | 12 |
| 47 | Th 91 | 0.0000 0.0001 −0.0200 | 4.39 | 19.856 | 12 |
| 48 | Th 91 | −0.0165 −0.0114 0.0000 | 3.89 | 18.030 | 12 |
| 49 | Li 1 | 0.0123 −0.0158 0.0000 | 1.25 | 3.645 | 12 |
| 50 | Li 1 | −0.0000 −0.0001 0.0200 | 1.82 | 7.272 | 12 |
| 51 | Li 1 | 0.0165 0.0114 −0.0000 | 1.70 | 5.902 | 12 |
| 52 | Li 4 | 0.0123 −0.0158 0.0000 | 1.24 | 4.504 | 12 |
| 53 | Li 4 | −0.0000 −0.0001 0.0200 | 1.61 | 6.298 | 12 |
| 54 | Li 4 | 0.0165 0.0114 −0.0000 | 1.67 | 6.888 | 12 |
| 55 | Li 13 | 0.0123 −0.0158 0.0000 | 1.09 | 3.381 | 12 |
| 56 | Li 13 | −0.0000 −0.0001 0.0200 | 1.49 | 5.290 | 12 |
| 57 | Li 13 | 0.0165 0.0114 −0.0000 | 1.46 | 4.831 | 12 |
| 58 | Li 16 | 0.0123 −0.0158 0.0000 | 1.42 | 4.573 | 12 |
| 59 | Li 16 | −0.0000 −0.0001 0.0200 | 1.36 | 6.299 | 12 |
| 60 | Li 16 | 0.0165 0.0114 −0.0000 | 1.58 | 5.851 | 12 |
| 61 | O 25 | 0.0123 −0.0158 0.0000 | 1.51 | 5.558 | 12 |
| 62 | O 25 | −0.0000 −0.0001 0.0200 | 1.82 | 6.171 | 12 |
| 63 | O 25 | 0.0165 0.0114 −0.0000 | 2.36 | 10.105 | 12 |
| 64 | O 28 | 0.0123 −0.0158 0.0000 | 2.21 | 9.153 | 12 |
| 65 | O 28 | −0.0000 −0.0001 0.0200 | 1.94 | 6.583 | 12 |
| 66 | O 28 | 0.0165 0.0114 −0.0000 | 1.88 | 8.367 | 12 |
| 67 | O 37 | 0.0123 −0.0158 0.0000 | 2.93 | 12.712 | 12 |
| 68 | O 37 | −0.0000 −0.0001 0.0200 | 2.20 | 8.627 | 12 |
| 69 | O 37 | 0.0165 0.0114 −0.0000 | 1.73 | 6.726 | 12 |
| 70 | O 43 | 0.0123 −0.0158 0.0000 | 1.79 | 7.351 | 12 |
| 71 | O 43 | −0.0000 −0.0001 0.0200 | 2.05 | 9.154 | 12 |
| 72 | O 43 | 0.0165 0.0114 −0.0000 | 2.85 | 12.503 | 12 |
| 73 | O 49 | 0.0123 −0.0158 0.0000 | 2.01 | 8.741 | 12 |
| 74 | O 49 | −0.0000 −0.0001 0.0200 | 2.04 | 7.238 | 12 |
| 75 | O 49 | 0.0165 0.0114 −0.0000 | 1.79 | 7.454 | 12 |
| 76 | O 52 | 0.0123 −0.0158 0.0000 | 1.65 | 6.166 | 12 |
| 77 | O 52 | −0.0000 −0.0001 0.0200 | 1.99 | 7.072 | 12 |
| 78 | O 52 | 0.0165 0.0114 −0.0000 | 2.24 | 8.983 | 12 |
| 79 | O 61 | 0.0123 −0.0158 0.0000 | 1.58 | 6.241 | 12 |
| 80 | O 61 | −0.0000 −0.0001 0.0200 | 2.58 | 10.814 | 12 |
| 81 | O 61 | 0.0165 0.0114 −0.0000 | 2.31 | 9.380 | 12 |
| 82 | O 67 | 0.0123 −0.0158 0.0000 | 2.15 | 8.787 | 12 |
| 83 | O 67 | −0.0000 −0.0001 0.0200 | 2.38 | 10.427 | 12 |
| 84 | O 67 | 0.0165 0.0114 −0.0000 | 1.64 | 6.201 | 12 |
| 85 | Sr 73 | 0.0123 −0.0158 0.0000 | 2.36 | 9.943 | 12 |
| 86 | Sr 73 | −0.0000 −0.0001 0.0200 | 2.05 | 7.927 | 12 |
| 87 | Sr 73 | 0.0165 0.0114 −0.0000 | 1.92 | 7.631 | 12 |
| 88 | Sr 79 | 0.0123 −0.0158 0.0000 | 2.12 | 8.748 | 12 |
| 89 | Sr 79 | −0.0000 −0.0001 0.0200 | 1.95 | 8.504 | 12 |
| 90 | Sr 79 | 0.0165 0.0114 −0.0000 | 2.36 | 9.582 | 12 |
| 91 | Th 85 | 0.0123 −0.0158 0.0000 | 4.75 | 20.596 | 12 |
| 92 | Th 85 | −0.0000 −0.0001 0.0200 | 4.65 | 20.271 | 12 |
| 93 | Th 85 | 0.0165 0.0114 −0.0000 | 4.82 | 22.080 | 12 |
| 94 | Th 91 | 0.0123 −0.0158 0.0000 | 5.15 | 22.937 | 12 |
| 95 | Th 91 | −0.0000 −0.0001 0.0200 | 4.32 | 19.828 | 12 |
| 96 | Th 91 | 0.0165 0.0114 −0.0000 | 4.16 | 18.391 | 12 |

## The run that the report quotes

```
DAV:   6    -0.177944988530E+04    0.13731E-01   -0.82895E-02  1344   0.680E-01    0.472E-01
DAV:   7    -0.177945090358E+04   -0.10183E-02   -0.99707E-03  1280   0.193E-01    0.801E-01
DAV:   8    -0.177945057323E+04    0.33035E-03   -0.10592E-03  1424   0.912E-02    0.247E-01
DAV:   9    -0.177945053658E+04    0.36646E-04   -0.11278E-03  1288   0.851E-02    0.233E-01
DAV:  10    -0.177945051574E+04    0.20840E-04   -0.13958E-04  1248   0.348E-02    0.812E-02
DAV:  11    -0.177945050974E+04    0.59998E-05   -0.59656E-05  1248   0.194E-02    0.353E-02
DAV:  12    -0.177945050878E+04    0.96871E-06   -0.30997E-06   664   0.691E-03
   1 F= -.17794505E+04 E0= -.17794505E+04  d E =-.547638E-40
```

```
  FREE ENERGIE OF THE ION-ELECTRON SYSTEM (eV)
  ---------------------------------------------------
  free  energy   TOTEN  =     -1779.45050878 eV

  energy  without entropy=    -1779.45050878  energy(sigma->0) =    -1779.45050878
 POSITION                                       TOTAL-FORCE (eV/Angst)
 -----------------------------------------------------------------------------------
     -7.56271     -0.64328     -0.84738        -0.002462     -0.000449      0.010205
     -2.18050     -0.63234     -0.84821         0.010777      0.015310      0.000384
    -12.94493     -0.65423     -0.84655        -0.003609      0.009662      0.008604
    -10.11042     -6.10866     -5.11643         0.002047     -0.001093      0.011355
    -10.34992      1.12414     -5.12399         0.015366      0.000251      0.001690
     -4.96771      1.13508     -5.12482         0.006473     -0.006897      0.008100
     -5.79074     -1.10096     -6.71781        -0.002744      0.018248     -0.014582
     -6.03024      6.13184     -6.72538        -0.006663     -0.006623     -0.009908
    -11.17295     -1.11191     -6.71698        -0.016109      0.008213     -0.016311
    -13.96016      0.65552    -10.99359        -0.010552     -0.011998      0.003650
     -8.57795      0.66646    -10.99442         0.000977     -0.004172     -0.002592
     -3.19574      0.67740    -10.99525         0.005240     -0.009666     -0.004972
     -7.45989     -4.56666     -0.67818        -0.006881     -0.003590      0.009820
     -7.69939      2.66614     -0.68574         0.013471     -0.000971      0.008726
     -2.31718      2.67708     -0.68657         0.002903     -0.001257      0.006620
    -10.15290     -2.70128     -5.19197        -0.029702      0.000985      0.042926
     -4.77069     -2.69033     -5.19280         0.016928     -0.001880      0.013611
     -5.01019      4.54247     -5.20036        -0.016221      0.006800      0.009665
    -11.36997      2.71351     -6.64900         0.007120     -0.008217     -0.025433
     -5.98776      2.72445     -6.64984         0.003027     -0.000789     -0.020448
    -11.13047     -4.51929     -6.64144         0.004782     -0.009445     -0.017183
     -8.44127     -2.64296    -11.15606        -0.014549     -0.000613      0.018920
     -8.68077      4.58984    -11.16363         0.004910      0.004634     -0.002752
    -13.82348     -2.65391    -11.15523         0.000206      0.001756     -0.003941
    -12.20514      1.02840    -11.51232        -0.000804      0.000836     -0.023722
     -6.82292      1.03934    -11.51315         0.002072      0.003998     -0.020191
     -1.44071      1.05029    -11.51398        -0.002397     -0.005947     -0.024252
    -12.15148      1.19704     -5.50559        -0.000295      0.015330     -0.009050
     -6.76926      1.20798     -5.50642        -0.000053     -0.000984     -0.010859
     -1.38705      1.21892     -5.50725         0.008757      0.007258     -0.015373
     -9.31774     -1.01617     -0.32865        -0.003246      0.001627      0.002200
     -3.93552     -1.00522     -0.32949        -0.000253     -0.002819      0.010665
    -14.69995     -1.02711     -0.32782        -0.003618     -0.002941      0.012816
     -9.37140     -1.18480     -6.33538        -0.025943      0.019590      0.073824
     -3.98919     -1.17386     -6.33621        -0.009541     -0.008032      0.022144
    -14.75361     -1.19575     -6.33455        -0.002316     -0.001799      0.020439
     -9.45217     -6.19222     -9.56389        -0.001657     -0.015491      0.002973
     -9.69168      1.04059     -9.57145         0.000170      0.002872      0.001555
     -4.30946      1.05153     -9.57229        -0.001635      0.003876     -0.001251
     -6.44899     -1.01741     -2.27035        -0.002247      0.001797     -0.009641
     -6.68849      6.21539     -2.27791         0.003004     -0.000338     -0.002190
    -11.83120     -1.02835     -2.26952         0.002257      0.001116     -0.004647
     -6.93492     -1.02707     -8.17298        -0.019605     -0.024609      0.053237
     -1.55270     -1.01613     -8.17381        -0.000620     -0.001516      0.008737
    -12.31713     -1.03801     -8.17215        -0.003508      0.001048      0.016161
    -14.58796      1.03930     -3.66799         0.007010      0.013105     -0.015286
     -9.20575      1.05025     -3.66882        -0.001350     -0.007441     -0.012166
     -3.82353      1.06119     -3.66965         0.000854      0.001023     -0.006807
     -6.54190     -2.89445    -11.52062         0.013642     -0.002258     -0.031478
     -6.78141      4.33835    -11.52818         0.002852     -0.002534     -0.013523
    -11.92412     -2.90539    -11.51979        -0.003439      0.001512     -0.023228
     -6.66206     -2.79478     -5.67021         0.007269      0.005973      0.016977
     -6.90156      4.43802     -5.67777        -0.000139     -0.001449     -0.007590
    -12.04427     -2.80572     -5.66938         0.016131      0.003915     -0.008024
     -9.35925     -4.31518     -0.31362        -0.003462      0.001353     -0.007620
     -9.59876      2.91763     -0.32118         0.000825      0.004243      0.002539
     -4.21654      2.92857     -0.32202        -0.003271      0.002853      0.008175
     -9.23910     -4.41485     -6.16403        -0.012117     -0.010393      0.052437
     -9.47860      2.81795     -6.17159        -0.009094     -0.000907      0.016896
     -4.09639      2.82890     -6.17243        -0.001066     -0.000962      0.013586
     -9.46294     -2.80135     -9.50873         0.028294     -0.021513      0.087529
     -9.70245      4.43146     -9.51629         0.011950     -0.000598     -0.000709
     -4.32023      4.44240     -9.51712         0.001625     -0.002543     -0.002125
     -6.43822     -4.40828     -2.32551        -0.011284      0.001181     -0.013960
     -6.67772      2.82452     -2.33307        -0.004219      0.001987      0.000061
    -11.82043     -4.41922     -2.32468        -0.001429      0.001939     -0.001742
     -6.71009     -4.40890     -8.29269        -0.009078      0.009248      0.038001
     -6.94960      2.82391     -8.30025        -0.001541      0.000690      0.008426
    -12.09230     -4.41984     -8.29186        -0.009532     -0.001233      0.020910
     -9.19107     -2.80073     -3.54155         0.012639     -0.003521     -0.031113
     -9.43057      4.43207     -3.54911        -0.002685     -0.000573     -0.011360
     -4.04836      4.44302     -3.54994         0.001660      0.001388     -0.008632
    -13.70942      0.84629     -7.56110         0.003325     -0.002253     -0.028665
     -8.32721      0.85724     -7.56193         0.007148     -0.000288     -0.027833
     -2.94500      0.86818     -7.56276        -0.000743      0.000607     -0.009804
     -7.81345     -0.83406     -4.27987         0.005888      0.028266      0.038980
     -2.43124     -0.82312     -4.28071         0.000957      0.000510      0.005419
    -13.19567     -0.84500     -4.27904        -0.002646     -0.004021      0.006983
     -5.59996     -0.91576    -10.16089        -0.020545     -0.014544      0.018625
     -5.83947      6.31704    -10.16846        -0.001371      0.001599      0.005855
    -10.98217     -0.92671    -10.16006         0.014884     -0.018867      0.012013
    -10.30120     -6.29386     -1.67334         0.000316      0.003402      0.003040
    -10.54070      0.93894     -1.68091         0.002393      0.000953      0.003337
     -5.15849      0.94988     -1.68174         0.003020      0.003369     -0.001655
     -8.20099     -2.75052     -7.56948        -0.000447      0.021663     -0.417002
     -8.44049      4.48238     -7.59705        -0.009176      0.009831     -0.026940
    -13.58319     -2.76137     -7.58865        -0.006900      0.006772     -0.026835
     -7.70018     -4.45920     -4.24475         0.017001     -0.061611      0.095475
     -7.93968      2.77360     -4.25232         0.014516     -0.003453      0.014602
     -2.55747      2.78454     -4.25315         0.002511     -0.011755      0.017357
    -11.05161      2.67466    -10.22472        -0.036997      0.015461      0.022820
     -5.66940      2.68560    -10.22555        -0.009763      0.000649      0.002040
    -10.81210     -4.55815    -10.21715         0.034293      0.050977      0.026461
    -10.47127     -2.66242     -1.61625         0.006438     -0.006163      0.029585
     -5.08905     -2.65148     -1.61709         0.011388     -0.004613      0.021147
     -5.32856      4.58132     -1.62465         0.010213     -0.004043      0.005088
 -----------------------------------------------------------------------------------
    total drift:                               -0.000002     -0.000118     -0.000404
```

## Frequencies at the wave vectors that the supercell holds, in THz

(−0.333, −0.333, 0.000): 1.55 1.73 1.80 2.08 2.32 2.45 2.52 2.67 2.78 2.92 2.99 3.06 3.32 3.35 3.62 3.70 3.77 4.14 4.51 4.58 4.74 5.01 5.16 5.30 5.71 5.83 5.88 6.17 6.57 6.72 6.83 6.99 7.23 7.39 7.41 7.49 7.84 7.86 7.95 8.07 8.24 8.46 8.64 8.76 8.81 8.91 9.06 9.23 9.27 9.45 9.49 9.66 9.73 9.78 9.96 10.04 10.12 10.30 10.54 10.69 10.79 10.95 11.15 11.28 11.43 11.57 11.80 11.93 12.08 12.36 12.56 12.63 12.84 12.97 13.27 13.58 13.97 14.08 14.27 14.42 14.50 14.95 15.41 15.65 15.91 16.09 16.55 17.52 17.66 17.81 18.54 19.04 20.41 20.76 21.10 21.22

Further known sources of error: the PAW files or their frozen cores; the phonons' missing dipole–dipole term.
